# Local structure and the atoms' vibrations: Hg2Ge3Ru3Pb4F44, polymorph S349

The nominal charges in Hg2Ge3Ru3Pb4F44 are Hg +2, Ge +4, Ru +4, Pb +4 and F -1.

Local structure and the atoms' vibrations of polymorph S349: near contacts, from the learned potential's harmonic phonons
| Pair | Contacts in the primitive cell | Mean length (Å) | Static variance (Å²) | Thermal σ² at 20 K (Å²) | At 300 K | Range of lengths (Å) | Range of σ² at 300 K |
| --- | --- | --- | --- | --- | --- | --- | --- |
| Ge–F | 16 | 1.769 | 0.0045 | 0.0019 | 0.0025 | 1.679 to 1.955 | 0.0015 to 0.0058 |
| Ru–F | 18 | 1.881 | 0.0044 | 0.0018 | 0.0021 | 1.799 to 1.976 | 0.0015 to 0.0029 |
| Hg–F | 15 | 2.356 | 0.0061 | 0.0040 | 0.0127 | 2.239 to 2.554 | 0.0065 to 0.0281 |
| Pb–F | 21 | 2.125 | 0.0176 | 0.0025 | 0.0047 | 1.938 to 2.394 | 0.0018 to 0.0124 |

The atoms' vibrations in S349, where β is the reduced partition function ratio for a nominal isotope one unit heavier than the element's mean mass
| Element | Kinetic energy at 300 K (meV) | Mean force constant (N/m) | 1000 ln β per mass unit at 300 K | At 600 K |
| --- | --- | --- | --- | --- |
| F | 48.40 | 162 | 18.62 | 5.04 |
| Ge | 48.83 | 661 | 5.28 | 1.45 |
| Ru | 48.18 | 859 | 3.56 | 0.98 |
| Hg | 39.65 | 141 | 0.17 | 0.04 |
| Pb | 40.92 | 379 | 0.40 | 0.10 |

Limits and warnings
The motion is harmonic, so the peaks are symmetric. These values have no error bar of their own.
With the force constants interpolated between the supercell's own wave vectors, S349 has imaginary modes down to 0.06i THz, which are left out of any sum that meets them. At q = (−1/17, 1/17, 2/17) in the conventional cell's reciprocal axes, interpolation gives 0.06i THz, and a supercell that holds that wave vector gives 0.18 THz. So that mode is an artefact of the interpolation.
The potential has no spins, so magnetic order, its heat capacity and its coupling to the lattice are left out.
In S349 57% of the rms force at 600 K isn't harmonic, so its values at that temperature and above are rough.
For Hg in S349 47% of the rms force isn't harmonic at 300 K, so that element's motion is rough from there.
No separate long-range electric term is added to the phonons, so the splitting of longitudinal from transverse optical modes is missing at Γ and rough near it.
The Pb–F shell has no clear end, as the next distance after 2.394 Å is 2.486 Å.
Neutrons are strongly absorbed by natural Hg, and that absorption is left out.

Wall time and hardware
The phonons, the pair distributions and the neutron spectra together, in the learned potential, for S349 (56 atoms in the cell): 104 s on one H100 and 20 CPU cores, both shared with up to five other calculations.
